# Self-consistent phonons for S2: RbXeF3

Its self-consistent runs, the preliminary ones and those for corrections included. Energies and band edges depend on the cutoff and k-points, and different programs and functionals share no zero. A gap that is reported also takes in k-points off these meshes
| Program | Functional | Cutoff (eV) | Cell | Å³/atom | k-points | Energy (eV) | Band edges on its mesh (eV) | Pressure (GPa) | Largest force (eV/Å) |
| --- | --- | --- | --- | --- | --- | --- | --- | --- | --- |
| Our DFT code | r2scan+rvv10 | 500 | Rb4Xe4F12 | 20.596 | 12 | −44460.21291 | 2.6514 4.4691 | −0.226 | 0.0753 |
| Our DFT code | r2scan+rvv10 | 500 | Rb4Xe4F12 | 20.529 | 12 | −44460.21457 | 2.6886 4.5331 | −0.001 | 0.0013 |
| Our DFT code | r2scan+rvv10 | 500 | Rb4Xe4F12 | 20.529 | 27 | −44460.21471 | 2.6886 4.5272 | −0.002 | 0.0013 |
| Our DFT code | r2scan+rvv10 | 500 | Rb4Xe4F12 | 20.529 | 8 | −44460.21474 | 2.6558 4.5384 | −0.002 | 0.0013 |
| Our DFT code | r2scan+rvv10 | 500 | Rb8Xe8F24 | 21.087 | 4 | −88919.10910 | 2.6693 3.8259 | −0.815 | 1.4865 |
| Our DFT code | r2scan+rvv10 | 500 | Rb8Xe8F24 | 21.087 | 4 | −88919.41633 | 2.4088 4.2060 | 0.101 | 2.0482 |
| Our DFT code | r2scan+rvv10 | 500 | Rb8Xe8F24 | 21.087 | 4 | −88919.06392 | 2.6272 3.9059 | 0.418 | 2.3301 |
| Our DFT code | r2scan+rvv10 | 500 | Rb8Xe8F24 | 21.087 | 4 | −88919.44543 | 2.5570 4.1171 | −0.539 | 1.2003 |
| Our DFT code | r2scan+rvv10 | 500 | Rb8Xe8F24 | 21.087 | 4 | −88919.41535 | 2.2985 3.9881 | −0.696 | 1.6518 |
| Our DFT code | r2scan+rvv10 | 500 | Rb8Xe8F24 | 21.087 | 4 | −88919.26879 | 2.3618 4.2714 | −0.233 | 1.3274 |
| Our DFT code | r2scan+rvv10 | 500 | Rb8Xe8F24 | 21.087 | 4 | −88919.24338 | 2.5760 4.3858 | 0.427 | 3.5614 |
| Our DFT code | r2scan+rvv10 | 500 | Rb8Xe8F24 | 21.087 | 4 | −88919.33758 | 2.3685 4.2207 | 0.220 | 2.0545 |
| Our DFT code | r2scan+rvv10 | 500 | Rb8Xe8F24 | 21.087 | 4 | −88919.17012 | 2.5462 3.9602 | −0.548 | 1.3056 |
| Our DFT code | r2scan+rvv10 | 500 | Rb8Xe8F24 | 21.087 | 4 | −88919.47551 | 2.5350 4.1043 | −0.480 | 1.6738 |
| Our DFT code | r2scan+rvv10 | 500 | Rb8Xe8F24 | 21.087 | 4 | −88919.36470 | 2.6566 4.0536 | −0.171 | 1.2551 |
| Our DFT code | r2scan+rvv10 | 500 | Rb8Xe8F24 | 21.087 | 4 | −88919.66228 | 2.5531 4.2515 | −0.053 | 1.7157 |
| Our DFT code | r2scan+rvv10 | 500 | Rb8Xe8F24 | 21.087 | 4 | −88919.45971 | 2.5004 4.2052 | 0.034 | 1.5063 |
| Our DFT code | r2scan+rvv10 | 500 | Rb8Xe8F24 | 21.087 | 4 | −88919.19576 | 2.5033 3.9288 | −0.490 | 2.0674 |
